# A swap for S1: BaTi4Ge8

Its self-consistent runs, the preliminary ones and those for corrections included. Energies and band edges depend on the cutoff and k-points, and different programs and functionals share no zero
| Program | Functional | Cutoff (eV) | Cell | Å³/atom | k-points | Energy (eV) | Pressure (GPa) | Largest force (eV/Å) |
| --- | --- | --- | --- | --- | --- | --- | --- | --- |
| Our DFT code | r2scan+rvv10 | 500 | Ba2Ti8Ge16 | 18.459 | 12 | −100793.59415 | −0.010 | 0.1294 |
| Our DFT code | r2scan+rvv10 | 500 | Ba2Ti8Ge16 | 18.458 | 27 | −100793.58243 | −0.006 | 0.0020 |
| Our DFT code | r2scan+rvv10 | 500 | Ba2Ti8Ge16 | 18.458 | 64 | −100793.58715 | −0.003 | 0.0285 |
| Our DFT code | r2scan+rvv10 | 500 | Ba8Ti32Ge64 | 18.458 | 4 | −403172.28623 | 0.623 | 0.0058 |
| Our DFT code | r2scan+rvv10 (spin) | 500 | Ba8Ti32Ge64 | 18.458 | 4 | −403172.30794 | 0.636 | 0.0875 |
| Our DFT code | r2scan+rvv10 (spin) | 500 | Ba8Ti32Ge64 | 18.458 | 4 | −403172.31609 | 0.652 | 0.0166 |
| Our DFT code | r2scan+rvv10 | 500 | Ba2Ti8Ge16 | 18.458 | 14 | −100793.56079 | 0.015 | 0.0308 |
| Our DFT code | r2scan+rvv10 | 500 | Ba2Ti8Ge16 | 18.458 | 40 | −100793.59090 |  |  |
| Our DFT code | r2scan+rvv10 | 500 | Ba8Ge64Ti32 | 18.458 | 5 | −403172.02918 | 0.488 | 0.0139 |
| Our DFT code | r2scan+rvv10 (spin) | 500 | Ba8Ge64Ti32 | 18.458 | 5 | −403172.02918 | 0.488 | 0.0139 |
| Our DFT code | r2scan+rvv10 | 500 | Ba8Ge64Ti32 | 18.458 | 5 | −403171.77167 | 0.782 | 0.0056 |
| Our DFT code | r2scan+rvv10 (spin) | 500 | Ba8Ge64Ti32 | 18.458 | 5 | −403171.77167 | 0.782 | 0.0056 |
| Our DFT code | r2scan+rvv10 | 500 | Ba2Ti8Ge16 | 18.458 | 88 | −100793.59032 | 0.003 | 0.0268 |
| Our DFT code | r2scan+rvv10 (spin) | 500 | Ba8Ti32Ge64 | 18.458 | 23 | −403172.33217 | 0.652 | 0.0598 |
| Our DFT code | r2scan+rvv10 | 500 | Ba8Ti32Ge64 | 18.458 | 4 | −403174.24657 | 0.026 | 0.0083 |
| Our DFT code | r2scan+rvv10 | 500 | Ge64Ba8Ti32 | 18.458 | 5 | −403171.20265 | 0.925 | 0.0200 |
| Our DFT code | r2scan+rvv10 (spin) | 500 | Ge64Ba8Ti32 | 18.458 | 5 | −403171.20342 | 0.926 | 0.0201 |
| Our DFT code | r2scan+rvv10 | 500 | Ge64Ba8Ti32 | 18.458 | 5 | −403171.20958 | 0.931 | 0.0172 |
| Our DFT code | r2scan+rvv10 (spin) | 500 | Ge64Ba8Ti32 | 18.458 | 5 | −403171.20999 | 0.931 | 0.0173 |
| Our DFT code | r2scan+rvv10 (spin) | 500 | Ge64Ba8Ti32 | 18.458 | 5 | −403171.21000 | 0.932 | 0.0173 |
| Our DFT code | r2scan+rvv10 | 500 | Ge64Ba8Ti32 | 18.458 | 37 | −403171.33725 | 0.921 | 0.0471 |
| Our DFT code | r2scan+rvv10 | 500 | Ge64Ba8Ti32 | 18.458 | 37 | −403171.33328 | 0.914 | 0.0461 |
| Our DFT code | r2scan+rvv10 | 500 | Ba8Ti32Ge64 | 18.458 | 5 | −403174.24666 | 0.026 | 0.0041 |
